# Tests for magnetic moments: CsZnCuF4

The nominal charges in CsZnCuF4 are Cs +1, Zn +2, Cu +1 and F -1.

Our DFT code, spin-polarised r²SCAN, polymorph S10, seeded moments: parallel (some lines and columns)
Crystal: 42 atoms, lattice volume = 696.004 Å³
Starting moments: Σ|m| = 42 μB on 42 of 42 sites
SCF iter   1: F=-113056.119486 eV  dr2=3.32e2  M=6.967 μB ∫|m|=10.696 μB
SCF iter   2: F=-113305.202550 eV  dr2=2.59e1  M=0.000 μB ∫|m|=5.107 μB
SCF iter  11: F=-113317.869773 eV  dr2=9.47e-5  M=0.000 μB ∫|m|=0.039 μB
SCF iter  21: F=-113317.869901 eV  dr2=9.28e-10  M=0.000 μB ∫|m|=0.000 μB
SCF converged after 21 iterations
Magnetization: 0.0000 μB (204.0000 up, 204.0000 down)
Absolute magnetization: 0.0001 μB (∫|ρ↑−ρ↓|, with the PAW one-centre terms)
E sigma→0 (E₀):  -113317.869901 eV

Our DFT code, spin-polarised r²SCAN, polymorph S10, seeded moments: opposed 1 (some lines and columns)
Crystal: 42 atoms, lattice volume = 696.004 Å³
Starting moments: Σ|m| = 42 μB on 42 of 42 sites
SCF iter   1: F=-113098.274908 eV  dr2=2.89e2  M=2.321 μB ∫|m|=9.156 μB
SCF iter   2: F=-113288.453906 eV  dr2=5.20e1  M=0.000 μB ∫|m|=5.500 μB
SCF iter  12: F=-113317.869694 eV  dr2=2.77e-4  M=0.000 μB ∫|m|=0.068 μB
SCF iter  23: F=-113317.869901 eV  dr2=2.47e-10  M=0.000 μB ∫|m|=0.000 μB
SCF converged after 23 iterations
Magnetization: 0.0000 μB (204.0000 up, 204.0000 down)
Absolute magnetization: 0.0001 μB (∫|ρ↑−ρ↓|, with the PAW one-centre terms)
E sigma→0 (E₀):  -113317.869901 eV

Our DFT code, spin-polarised r²SCAN, polymorph S10, seeded moments: opposed 2 (some lines and columns)
Crystal: 42 atoms, lattice volume = 696.004 Å³
Starting moments: Σ|m| = 42 μB on 42 of 42 sites
SCF iter   1: F=-113107.081174 eV  dr2=2.80e2  M=-0.678 μB ∫|m|=8.894 μB
SCF iter   2: F=-113289.340332 eV  dr2=5.06e1  M=0.000 μB ∫|m|=5.431 μB
SCF iter  12: F=-113317.869521 eV  dr2=3.83e-4  M=0.000 μB ∫|m|=0.095 μB
SCF iter  23: F=-113317.869901 eV  dr2=3.39e-10  M=0.000 μB ∫|m|=0.000 μB
SCF converged after 23 iterations
Magnetization: 0.0000 μB (204.0000 up, 204.0000 down)
Absolute magnetization: 0.0000 μB (∫|ρ↑−ρ↓|, with the PAW one-centre terms)
E sigma→0 (E₀):  -113317.869901 eV

Our DFT code, spin-polarised r²SCAN, polymorph S102, seeded moments: parallel (some lines and columns)
Crystal: 56 atoms, lattice volume = 932.788 Å³
Starting moments: Σ|m| = 56 μB on 56 of 56 sites
SCF iter   1: F=-150702.569540 eV  dr2=4.90e2  M=8.538 μB ∫|m|=14.261 μB
SCF iter   2: F=-151042.715331 eV  dr2=8.02e1  M=1.993 μB ∫|m|=7.819 μB
SCF iter  15: F=-151090.152218 eV  dr2=5.21e-4  M=0.000 μB ∫|m|=0.017 μB
SCF iter  28: F=-151090.153492 eV  dr2=4.76e-10  M=0.000 μB ∫|m|=0.000 μB
SCF converged after 28 iterations
Magnetization: 0.0000 μB (272.0000 up, 272.0000 down)
Absolute magnetization: 0.0001 μB (∫|ρ↑−ρ↓|, with the PAW one-centre terms)
E sigma→0 (E₀):  -151090.153492 eV

Our DFT code, spin-polarised r²SCAN, polymorph S102, seeded moments: opposed 1 (some lines and columns)
Crystal: 56 atoms, lattice volume = 932.788 Å³
Starting moments: Σ|m| = 56 μB on 56 of 56 sites
SCF iter   1: F=-150724.136993 eV  dr2=4.67e2  M=-1.751 μB ∫|m|=13.539 μB
SCF iter   2: F=-151054.798381 eV  dr2=6.45e1  M=0.000 μB ∫|m|=7.327 μB
SCF iter  15: F=-151090.153399 eV  dr2=8.85e-5  M=0.000 μB ∫|m|=0.049 μB
SCF iter  29: F=-151090.153492 eV  dr2=9.13e-11  M=0.000 μB ∫|m|=0.000 μB
SCF converged after 29 iterations
Magnetization: 0.0000 μB (272.0000 up, 272.0000 down)
Absolute magnetization: 0.0000 μB (∫|ρ↑−ρ↓|, with the PAW one-centre terms)
E sigma→0 (E₀):  -151090.153492 eV

Our DFT code, spin-polarised r²SCAN, polymorph S102, seeded moments: opposed 2 (some lines and columns)
Crystal: 56 atoms, lattice volume = 932.788 Å³
Starting moments: Σ|m| = 56 μB on 56 of 56 sites
SCF iter   1: F=-150718.367548 eV  dr2=4.74e2  M=-2.577 μB ∫|m|=13.364 μB
SCF iter   2: F=-151049.376717 eV  dr2=7.30e1  M=0.057 μB ∫|m|=7.397 μB
SCF iter  15: F=-151090.152180 eV  dr2=1.06e-3  M=0.000 μB ∫|m|=0.042 μB
SCF iter  29: F=-151090.153492 eV  dr2=2.83e-10  M=0.000 μB ∫|m|=0.000 μB
SCF converged after 29 iterations
Magnetization: 0.0000 μB (272.0000 up, 272.0000 down)
Absolute magnetization: 0.0001 μB (∫|ρ↑−ρ↓|, with the PAW one-centre terms)
E sigma→0 (E₀):  -151090.153492 eV

Our DFT code, spin-polarised r²SCAN, polymorph S2, seeded moments: parallel (some lines and columns)
Crystal: 56 atoms, lattice volume = 904.116 Å³
Starting moments: Σ|m| = 56 μB on 56 of 56 sites
SCF iter   1: F=-150422.328459 eV  dr2=7.93e2  M=14.462 μB ∫|m|=18.640 μB
SCF iter   2: F=-151044.775481 eV  dr2=8.14e1  M=0.788 μB ∫|m|=7.604 μB
SCF iter  15: F=-151091.063817 eV  dr2=1.27e-3  M=0.000 μB ∫|m|=0.095 μB
SCF iter  29: F=-151091.063826 eV  dr2=9.20e-11  M=0.000 μB ∫|m|=0.000 μB
SCF converged after 29 iterations
Magnetization: 0.0000 μB (272.0000 up, 272.0000 down)
Absolute magnetization: 0.0000 μB (∫|ρ↑−ρ↓|, with the PAW one-centre terms)
E sigma→0 (E₀):  -151091.063826 eV

Our DFT code, spin-polarised r²SCAN, polymorph S2, seeded moments: opposed 1 (some lines and columns)
Crystal: 56 atoms, lattice volume = 904.116 Å³
Starting moments: Σ|m| = 56 μB on 56 of 56 sites
SCF iter   1: F=-150444.211807 eV  dr2=7.70e2  M=-3.376 μB ∫|m|=17.480 μB
SCF iter   2: F=-151044.042881 eV  dr2=8.31e1  M=-0.000 μB ∫|m|=7.626 μB
SCF iter  13: F=-151091.064086 eV  dr2=9.16e-4  M=0.000 μB ∫|m|=0.048 μB
SCF iter  25: F=-151091.063826 eV  dr2=1.02e-9  M=0.000 μB ∫|m|=0.000 μB
SCF converged after 25 iterations
Magnetization: 0.0000 μB (272.0000 up, 272.0000 down)
Absolute magnetization: 0.0001 μB (∫|ρ↑−ρ↓|, with the PAW one-centre terms)
E sigma→0 (E₀):  -151091.063826 eV

Our DFT code, spin-polarised r²SCAN, polymorph S2, seeded moments: opposed 2 (some lines and columns)
Crystal: 56 atoms, lattice volume = 904.116 Å³
Starting moments: Σ|m| = 56 μB on 56 of 56 sites
SCF iter   1: F=-150456.606670 eV  dr2=7.57e2  M=-1.980 μB ∫|m|=17.457 μB
SCF iter   2: F=-151050.355204 eV  dr2=7.37e1  M=0.000 μB ∫|m|=7.492 μB
SCF iter  13: F=-151091.063519 eV  dr2=7.16e-4  M=0.000 μB ∫|m|=0.058 μB
SCF iter  25: F=-151091.063826 eV  dr2=1.79e-9  M=0.000 μB ∫|m|=0.000 μB
SCF converged after 25 iterations
Magnetization: 0.0000 μB (272.0000 up, 272.0000 down)
Absolute magnetization: 0.0001 μB (∫|ρ↑−ρ↓|, with the PAW one-centre terms)
E sigma→0 (E₀):  -151091.063826 eV

Our DFT code, spin-polarised r²SCAN, polymorph S3, seeded moments: parallel (some lines and columns)
Crystal: 28 atoms, lattice volume = 446.229 Å³
Starting moments: Σ|m| = 28 μB on 28 of 28 sites
SCF iter   1: F=-75427.928089 eV  dr2=1.62e2  M=1.423 μB ∫|m|=5.049 μB
SCF iter   2: F=-75525.742952 eV  dr2=3.52e1  M=0.000 μB ∫|m|=3.340 μB
SCF iter  11: F=-75545.196814 eV  dr2=3.14e-4  M=0.000 μB ∫|m|=0.125 μB
SCF iter  21: F=-75545.197626 eV  dr2=6.57e-10  M=0.000 μB ∫|m|=0.000 μB
SCF converged after 21 iterations
Magnetization: 0.0000 μB (136.0000 up, 136.0000 down)
Absolute magnetization: 0.0001 μB (∫|ρ↑−ρ↓|, with the PAW one-centre terms)
E sigma→0 (E₀):  -75545.197626 eV

Our DFT code, spin-polarised r²SCAN, polymorph S3, seeded moments: opposed 1 (some lines and columns)
Crystal: 28 atoms, lattice volume = 446.229 Å³
Starting moments: Σ|m| = 28 μB on 28 of 28 sites
SCF iter   1: F=-75429.389103 eV  dr2=1.61e2  M=-0.333 μB ∫|m|=5.527 μB
SCF iter   2: F=-75528.071908 eV  dr2=3.07e1  M=0.000 μB ∫|m|=3.666 μB
SCF iter  12: F=-75545.197364 eV  dr2=2.05e-4  M=0.000 μB ∫|m|=0.066 μB
SCF iter  22: F=-75545.197626 eV  dr2=4.81e-10  M=0.000 μB ∫|m|=0.000 μB
SCF converged after 22 iterations
Magnetization: 0.0000 μB (136.0000 up, 136.0000 down)
Absolute magnetization: 0.0000 μB (∫|ρ↑−ρ↓|, with the PAW one-centre terms)
E sigma→0 (E₀):  -75545.197626 eV

Our DFT code, spin-polarised r²SCAN, polymorph S3, seeded moments: opposed 2 (some lines and columns)
Crystal: 28 atoms, lattice volume = 446.229 Å³
Starting moments: Σ|m| = 28 μB on 28 of 28 sites
SCF iter   1: F=-75428.785561 eV  dr2=1.62e2  M=0.332 μB ∫|m|=5.195 μB
SCF iter   2: F=-75528.656195 eV  dr2=2.99e1  M=0.000 μB ∫|m|=3.537 μB
SCF iter  12: F=-75545.197295 eV  dr2=2.35e-4  M=0.000 μB ∫|m|=0.075 μB
SCF iter  22: F=-75545.197626 eV  dr2=2.62e-10  M=0.000 μB ∫|m|=0.000 μB
SCF converged after 22 iterations
Magnetization: 0.0000 μB (136.0000 up, 136.0000 down)
Absolute magnetization: 0.0000 μB (∫|ρ↑−ρ↓|, with the PAW one-centre terms)
E sigma→0 (E₀):  -75545.197626 eV

Our DFT code, spin-polarised r²SCAN, polymorph S32, seeded moments: parallel (some lines and columns)
Crystal: 56 atoms, lattice volume = 908.384 Å³
Starting moments: Σ|m| = 56 μB on 56 of 56 sites
SCF iter   1: F=-150390.445705 eV  dr2=8.27e2  M=13.791 μB ∫|m|=18.505 μB
SCF iter   2: F=-151040.480950 eV  dr2=8.60e1  M=1.092 μB ∫|m|=7.754 μB
SCF iter  15: F=-151090.778821 eV  dr2=1.81e-4  M=0.000 μB ∫|m|=0.027 μB
SCF iter  28: F=-151090.778893 eV  dr2=3.94e-10  M=0.000 μB ∫|m|=0.000 μB
SCF converged after 28 iterations
Magnetization: 0.0000 μB (272.0000 up, 272.0000 down)
Absolute magnetization: 0.0001 μB (∫|ρ↑−ρ↓|, with the PAW one-centre terms)
E sigma→0 (E₀):  -151090.778893 eV

Our DFT code, spin-polarised r²SCAN, polymorph S32, seeded moments: opposed 1 (some lines and columns)
Crystal: 56 atoms, lattice volume = 908.384 Å³
Starting moments: Σ|m| = 56 μB on 56 of 56 sites
SCF iter   1: F=-150412.625424 eV  dr2=8.04e2  M=-0.879 μB ∫|m|=17.155 μB
SCF iter   2: F=-151043.860086 eV  dr2=8.29e1  M=0.000 μB ∫|m|=7.576 μB
SCF iter  15: F=-151090.778775 eV  dr2=2.62e-4  M=0.000 μB ∫|m|=0.043 μB
SCF iter  28: F=-151090.778893 eV  dr2=1.74e-10  M=0.000 μB ∫|m|=0.000 μB
SCF converged after 28 iterations
Magnetization: 0.0000 μB (272.0000 up, 272.0000 down)
Absolute magnetization: 0.0001 μB (∫|ρ↑−ρ↓|, with the PAW one-centre terms)
E sigma→0 (E₀):  -151090.778893 eV

Our DFT code, spin-polarised r²SCAN, polymorph S32, seeded moments: opposed 2 (some lines and columns)
Crystal: 56 atoms, lattice volume = 908.384 Å³
Starting moments: Σ|m| = 56 μB on 56 of 56 sites
SCF iter   1: F=-150387.101866 eV  dr2=8.28e2  M=-1.024 μB ∫|m|=16.645 μB
SCF iter   2: F=-151043.451935 eV  dr2=8.34e1  M=0.000 μB ∫|m|=7.579 μB
SCF iter  14: F=-151090.778490 eV  dr2=7.25e-4  M=0.000 μB ∫|m|=0.079 μB
SCF iter  27: F=-151090.778893 eV  dr2=5.79e-10  M=0.000 μB ∫|m|=0.000 μB
SCF converged after 27 iterations
Magnetization: 0.0000 μB (272.0000 up, 272.0000 down)
Absolute magnetization: 0.0001 μB (∫|ρ↑−ρ↓|, with the PAW one-centre terms)
E sigma→0 (E₀):  -151090.778893 eV

Our DFT code, spin-polarised r²SCAN, polymorph S4, seeded moments: parallel (some lines and columns)
Crystal: 56 atoms, lattice volume = 920.836 Å³
Starting moments: Σ|m| = 56 μB on 56 of 56 sites
SCF iter   1: F=-150763.052438 eV  dr2=4.20e2  M=7.955 μB ∫|m|=13.461 μB
SCF iter   2: F=-151060.635809 eV  dr2=5.61e1  M=0.000 μB ∫|m|=6.896 μB
SCF iter  12: F=-151090.488354 eV  dr2=3.78e-4  M=0.000 μB ∫|m|=0.107 μB
SCF iter  22: F=-151090.488659 eV  dr2=4.35e-10  M=0.000 μB ∫|m|=0.000 μB
SCF converged after 22 iterations
Magnetization: 0.0000 μB (272.0000 up, 272.0000 down)
Absolute magnetization: 0.0000 μB (∫|ρ↑−ρ↓|, with the PAW one-centre terms)
E sigma→0 (E₀):  -151090.488659 eV

Our DFT code, spin-polarised r²SCAN, polymorph S4, seeded moments: opposed 1 (some lines and columns)
Crystal: 56 atoms, lattice volume = 920.836 Å³
Starting moments: Σ|m| = 56 μB on 56 of 56 sites
SCF iter   1: F=-150812.599344 eV  dr2=3.70e2  M=-3.344 μB ∫|m|=11.813 μB
SCF iter   2: F=-151071.064212 eV  dr2=3.76e1  M=0.000 μB ∫|m|=6.930 μB
SCF iter  12: F=-151090.488451 eV  dr2=3.42e-4  M=0.000 μB ∫|m|=0.057 μB
SCF iter  23: F=-151090.488659 eV  dr2=1.34e-10  M=0.000 μB ∫|m|=0.000 μB
SCF converged after 23 iterations
Magnetization: 0.0000 μB (272.0000 up, 272.0000 down)
Absolute magnetization: 0.0001 μB (∫|ρ↑−ρ↓|, with the PAW one-centre terms)
E sigma→0 (E₀):  -151090.488659 eV

Our DFT code, spin-polarised r²SCAN, polymorph S4, seeded moments: opposed 2 (some lines and columns)
Crystal: 56 atoms, lattice volume = 920.836 Å³
Starting moments: Σ|m| = 56 μB on 56 of 56 sites
SCF iter   1: F=-150801.225519 eV  dr2=3.81e2  M=-0.901 μB ∫|m|=12.067 μB
SCF iter   2: F=-151055.713039 eV  dr2=6.27e1  M=0.000 μB ∫|m|=7.227 μB
SCF iter  12: F=-151090.488126 eV  dr2=4.87e-4  M=0.000 μB ∫|m|=0.124 μB
SCF iter  23: F=-151090.488659 eV  dr2=3.97e-10  M=0.000 μB ∫|m|=0.000 μB
SCF converged after 23 iterations
Magnetization: 0.0000 μB (272.0000 up, 272.0000 down)
Absolute magnetization: 0.0001 μB (∫|ρ↑−ρ↓|, with the PAW one-centre terms)
E sigma→0 (E₀):  -151090.488659 eV

Our DFT code, spin-polarised r²SCAN, polymorph S41, seeded moments: parallel (some lines and columns)
Crystal: 28 atoms, lattice volume = 459.508 Å³
Starting moments: Σ|m| = 28 μB on 28 of 28 sites
SCF iter   1: F=-75291.022507 eV  dr2=3.10e2  M=6.003 μB ∫|m|=8.319 μB
SCF iter   2: F=-75526.540128 eV  dr2=3.50e1  M=0.000 μB ∫|m|=3.616 μB
SCF iter  13: F=-75545.378954 eV  dr2=4.13e-4  M=0.000 μB ∫|m|=0.058 μB
SCF iter  25: F=-75545.379211 eV  dr2=5.35e-10  M=0.000 μB ∫|m|=0.000 μB
SCF converged after 25 iterations
Magnetization: 0.0000 μB (136.0000 up, 136.0000 down)
Absolute magnetization: 0.0000 μB (∫|ρ↑−ρ↓|, with the PAW one-centre terms)
E sigma→0 (E₀):  -75545.379211 eV

Our DFT code, spin-polarised r²SCAN, polymorph S41, seeded moments: opposed 1 (some lines and columns)
Crystal: 28 atoms, lattice volume = 459.508 Å³
Starting moments: Σ|m| = 28 μB on 28 of 28 sites
SCF iter   1: F=-75306.483325 eV  dr2=2.93e2  M=-2.312 μB ∫|m|=7.886 μB
SCF iter   2: F=-75524.005832 eV  dr2=3.80e1  M=0.000 μB ∫|m|=3.957 μB
SCF iter  15: F=-75545.379150 eV  dr2=2.61e-5  M=0.000 μB ∫|m|=0.027 μB
SCF iter  28: F=-75545.379211 eV  dr2=4.54e-11  M=0.000 μB ∫|m|=0.000 μB
SCF converged after 28 iterations
Magnetization: 0.0000 μB (136.0000 up, 136.0000 down)
Absolute magnetization: 0.0000 μB (∫|ρ↑−ρ↓|, with the PAW one-centre terms)
E sigma→0 (E₀):  -75545.379211 eV

Our DFT code, spin-polarised r²SCAN, polymorph S41, seeded moments: opposed 2 (some lines and columns)
Crystal: 28 atoms, lattice volume = 459.508 Å³
Starting moments: Σ|m| = 28 μB on 28 of 28 sites
SCF iter   1: F=-75305.858325 eV  dr2=2.94e2  M=-0.870 μB ∫|m|=7.516 μB
SCF iter   2: F=-75523.363113 eV  dr2=3.91e1  M=0.000 μB ∫|m|=3.775 μB
SCF iter  14: F=-75545.379127 eV  dr2=1.28e-4  M=0.000 μB ∫|m|=0.026 μB
SCF iter  27: F=-75545.379211 eV  dr2=7.71e-11  M=0.000 μB ∫|m|=0.000 μB
SCF converged after 27 iterations
Magnetization: 0.0000 μB (136.0000 up, 136.0000 down)
Absolute magnetization: 0.0000 μB (∫|ρ↑−ρ↓|, with the PAW one-centre terms)
E sigma→0 (E₀):  -75545.379211 eV

Our DFT code, spin-polarised r²SCAN, polymorph S49, seeded moments: parallel (some lines and columns)
Crystal: 56 atoms, lattice volume = 912.523 Å³
Starting moments: Σ|m| = 56 μB on 56 of 56 sites
SCF iter   1: F=-150448.114158 eV  dr2=7.67e2  M=12.325 μB ∫|m|=17.320 μB
SCF iter   2: F=-151040.385904 eV  dr2=8.62e1  M=1.001 μB ∫|m|=7.618 μB
SCF iter  13: F=-151090.528033 eV  dr2=7.84e-4  M=0.000 μB ∫|m|=0.049 μB
SCF iter  25: F=-151090.528364 eV  dr2=9.64e-10  M=0.000 μB ∫|m|=0.000 μB
SCF converged after 25 iterations
Magnetization: 0.0000 μB (272.0000 up, 272.0000 down)
Absolute magnetization: 0.0001 μB (∫|ρ↑−ρ↓|, with the PAW one-centre terms)
E sigma→0 (E₀):  -151090.528364 eV

Our DFT code, spin-polarised r²SCAN, polymorph S49, seeded moments: opposed 1 (some lines and columns)
Crystal: 56 atoms, lattice volume = 912.523 Å³
Starting moments: Σ|m| = 56 μB on 56 of 56 sites
SCF iter   1: F=-150423.871935 eV  dr2=7.92e2  M=4.069 μB ∫|m|=17.169 μB
SCF iter   2: F=-151044.433139 eV  dr2=8.20e1  M=-0.000 μB ∫|m|=7.494 μB
SCF iter  13: F=-151090.527728 eV  dr2=6.67e-4  M=0.000 μB ∫|m|=0.058 μB
SCF iter  25: F=-151090.528364 eV  dr2=1.20e-9  M=0.000 μB ∫|m|=0.000 μB
SCF converged after 25 iterations
Magnetization: 0.0000 μB (272.0000 up, 272.0000 down)
Absolute magnetization: 0.0001 μB (∫|ρ↑−ρ↓|, with the PAW one-centre terms)
E sigma→0 (E₀):  -151090.528364 eV

Our DFT code, spin-polarised r²SCAN, polymorph S49, seeded moments: opposed 2 (some lines and columns)
Crystal: 56 atoms, lattice volume = 912.523 Å³
Starting moments: Σ|m| = 56 μB on 56 of 56 sites
SCF iter   1: F=-150426.669626 eV  dr2=7.89e2  M=-8.022 μB ∫|m|=17.367 μB
SCF iter   2: F=-151046.419772 eV  dr2=7.92e1  M=0.000 μB ∫|m|=7.644 μB
SCF iter  13: F=-151090.527631 eV  dr2=6.64e-4  M=0.000 μB ∫|m|=0.066 μB
SCF iter  25: F=-151090.528364 eV  dr2=7.89e-10  M=0.000 μB ∫|m|=0.000 μB
SCF converged after 25 iterations
Magnetization: 0.0000 μB (272.0000 up, 272.0000 down)
Absolute magnetization: 0.0001 μB (∫|ρ↑−ρ↓|, with the PAW one-centre terms)
E sigma→0 (E₀):  -151090.528364 eV

Our DFT code, spin-polarised r²SCAN, polymorph S5, seeded moments: parallel (some lines and columns)
Crystal: 14 atoms, lattice volume = 236.432 Å³
Starting moments: Σ|m| = 14 μB on 14 of 14 sites
SCF iter   1: F=-37679.761982 eV  dr2=1.16e2  M=2.779 μB ∫|m|=3.825 μB
SCF iter   2: F=-37763.654662 eV  dr2=1.65e1  M=0.000 μB ∫|m|=1.795 μB
SCF iter  11: F=-37772.639502 eV  dr2=3.10e-4  M=0.000 μB ∫|m|=0.056 μB
SCF iter  20: F=-37772.639804 eV  dr2=1.60e-9  M=0.000 μB ∫|m|=0.000 μB
SCF converged after 20 iterations
Magnetization: 0.0000 μB (68.0000 up, 68.0000 down)
Absolute magnetization: 0.0000 μB (∫|ρ↑−ρ↓|, with the PAW one-centre terms)
E sigma→0 (E₀):  -37772.639804 eV

Our DFT code, spin-polarised r²SCAN, polymorph S5, seeded moments: opposed 1 (some lines and columns)
Crystal: 14 atoms, lattice volume = 236.432 Å³
Starting moments: Σ|m| = 14 μB on 14 of 14 sites
SCF iter   1: F=-37692.898110 eV  dr2=1.03e2  M=1.729 μB ∫|m|=3.379 μB
SCF iter   2: F=-37763.347087 eV  dr2=1.65e1  M=0.000 μB ∫|m|=1.905 μB
SCF iter  11: F=-37772.639522 eV  dr2=3.43e-4  M=0.000 μB ∫|m|=0.046 μB
SCF iter  20: F=-37772.639804 eV  dr2=9.38e-10  M=0.000 μB ∫|m|=0.000 μB
SCF converged after 20 iterations
Magnetization: 0.0000 μB (68.0000 up, 68.0000 down)
Absolute magnetization: 0.0000 μB (∫|ρ↑−ρ↓|, with the PAW one-centre terms)
E sigma→0 (E₀):  -37772.639804 eV

Our DFT code, spin-polarised r²SCAN, polymorph S5, seeded moments: opposed 2 (some lines and columns)
Crystal: 14 atoms, lattice volume = 236.432 Å³
Starting moments: Σ|m| = 14 μB on 14 of 14 sites
SCF iter   1: F=-37698.500934 eV  dr2=9.72e1  M=-0.053 μB ∫|m|=2.965 μB
SCF iter   2: F=-37762.651987 eV  dr2=1.76e1  M=0.000 μB ∫|m|=1.787 μB
SCF iter  11: F=-37772.639372 eV  dr2=3.27e-4  M=0.000 μB ∫|m|=0.062 μB
SCF iter  21: F=-37772.639804 eV  dr2=8.21e-10  M=0.000 μB ∫|m|=0.000 μB
SCF converged after 21 iterations
Magnetization: 0.0000 μB (68.0000 up, 68.0000 down)
Absolute magnetization: 0.0000 μB (∫|ρ↑−ρ↓|, with the PAW one-centre terms)
E sigma→0 (E₀):  -37772.639804 eV

Our DFT code, spin-polarised r²SCAN, polymorph S61, seeded moments: parallel (some lines and columns)
Crystal: 28 atoms, lattice volume = 467.545 Å³
Starting moments: Σ|m| = 28 μB on 28 of 28 sites
SCF iter   1: F=-75371.944474 eV  dr2=2.23e2  M=4.377 μB ∫|m|=7.065 μB
SCF iter   2: F=-75535.816307 eV  dr2=1.89e1  M=0.000 μB ∫|m|=3.410 μB
SCF iter  12: F=-75545.131908 eV  dr2=7.24e-5  M=0.000 μB ∫|m|=0.028 μB
SCF iter  23: F=-75545.132009 eV  dr2=2.18e-10  M=0.000 μB ∫|m|=0.000 μB
SCF converged after 23 iterations
Magnetization: 0.0000 μB (136.0000 up, 136.0000 down)
Absolute magnetization: 0.0000 μB (∫|ρ↑−ρ↓|, with the PAW one-centre terms)
E sigma→0 (E₀):  -75545.132009 eV

Our DFT code, spin-polarised r²SCAN, polymorph S61, seeded moments: opposed 1 (some lines and columns)
Crystal: 28 atoms, lattice volume = 467.545 Å³
Starting moments: Σ|m| = 28 μB on 28 of 28 sites
SCF iter   1: F=-75370.088507 eV  dr2=2.24e2  M=0.090 μB ∫|m|=6.633 μB
SCF iter   2: F=-75525.716736 eV  dr2=3.52e1  M=0.000 μB ∫|m|=3.635 μB
SCF iter  13: F=-75545.131850 eV  dr2=2.52e-4  M=0.000 μB ∫|m|=0.031 μB
SCF iter  25: F=-75545.132009 eV  dr2=1.85e-10  M=0.000 μB ∫|m|=0.000 μB
SCF converged after 25 iterations
Magnetization: 0.0000 μB (136.0000 up, 136.0000 down)
Absolute magnetization: 0.0000 μB (∫|ρ↑−ρ↓|, with the PAW one-centre terms)
E sigma→0 (E₀):  -75545.132009 eV

Our DFT code, spin-polarised r²SCAN, polymorph S61, seeded moments: opposed 2 (some lines and columns)
Crystal: 28 atoms, lattice volume = 467.545 Å³
Starting moments: Σ|m| = 28 μB on 28 of 28 sites
SCF iter   1: F=-75354.099797 eV  dr2=2.41e2  M=1.318 μB ∫|m|=6.886 μB
SCF iter   2: F=-75527.768481 eV  dr2=3.21e1  M=0.000 μB ∫|m|=3.714 μB
SCF iter  13: F=-75545.131689 eV  dr2=3.82e-4  M=0.000 μB ∫|m|=0.048 μB
SCF iter  25: F=-75545.132009 eV  dr2=2.62e-10  M=0.000 μB ∫|m|=0.000 μB
SCF converged after 25 iterations
Magnetization: 0.0000 μB (136.0000 up, 136.0000 down)
Absolute magnetization: 0.0000 μB (∫|ρ↑−ρ↓|, with the PAW one-centre terms)
E sigma→0 (E₀):  -75545.132009 eV

Our DFT code, spin-polarised r²SCAN, polymorph S7, seeded moments: parallel (some lines and columns)
Crystal: 42 atoms, lattice volume = 669.745 Å³
Starting moments: Σ|m| = 42 μB on 42 of 42 sites
SCF iter   1: F=-113140.669526 eV  dr2=2.45e2  M=2.239 μB ∫|m|=7.639 μB
SCF iter   2: F=-113288.693119 eV  dr2=5.27e1  M=0.000 μB ∫|m|=5.020 μB
SCF iter  12: F=-113317.802635 eV  dr2=2.50e-4  M=0.000 μB ∫|m|=0.105 μB
SCF iter  22: F=-113317.802987 eV  dr2=2.78e-10  M=0.000 μB ∫|m|=0.000 μB
SCF converged after 22 iterations
Magnetization: 0.0000 μB (204.0000 up, 204.0000 down)
Absolute magnetization: 0.0001 μB (∫|ρ↑−ρ↓|, with the PAW one-centre terms)
E sigma→0 (E₀):  -113317.802987 eV

Our DFT code, spin-polarised r²SCAN, polymorph S7, seeded moments: opposed 1 (some lines and columns)
Crystal: 42 atoms, lattice volume = 669.745 Å³
Starting moments: Σ|m| = 42 μB on 42 of 42 sites
SCF iter   1: F=-113140.844611 eV  dr2=2.45e2  M=-0.667 μB ∫|m|=8.072 μB
SCF iter   2: F=-113301.945501 eV  dr2=3.02e1  M=0.000 μB ∫|m|=5.195 μB
SCF iter  12: F=-113317.802360 eV  dr2=1.93e-4  M=0.000 μB ∫|m|=0.126 μB
SCF iter  23: F=-113317.802987 eV  dr2=1.15e-10  M=0.000 μB ∫|m|=0.000 μB
SCF converged after 23 iterations
Magnetization: 0.0000 μB (204.0000 up, 204.0000 down)
Absolute magnetization: 0.0000 μB (∫|ρ↑−ρ↓|, with the PAW one-centre terms)
E sigma→0 (E₀):  -113317.802987 eV

Our DFT code, spin-polarised r²SCAN, polymorph S7, seeded moments: opposed 2 (some lines and columns)
Crystal: 42 atoms, lattice volume = 669.745 Å³
Starting moments: Σ|m| = 42 μB on 42 of 42 sites
SCF iter   1: F=-113142.262245 eV  dr2=2.43e2  M=0.533 μB ∫|m|=7.739 μB
SCF iter   2: F=-113301.950984 eV  dr2=3.02e1  M=0.000 μB ∫|m|=5.064 μB
SCF iter  12: F=-113317.802350 eV  dr2=2.79e-4  M=0.000 μB ∫|m|=0.128 μB
SCF iter  23: F=-113317.802987 eV  dr2=4.05e-10  M=0.000 μB ∫|m|=0.000 μB
SCF converged after 23 iterations
Magnetization: 0.0000 μB (204.0000 up, 204.0000 down)
Absolute magnetization: 0.0000 μB (∫|ρ↑−ρ↓|, with the PAW one-centre terms)
E sigma→0 (E₀):  -113317.802987 eV

Our DFT code, spin-polarised r²SCAN, polymorph S9, seeded moments: parallel (some lines and columns)
Crystal: 56 atoms, lattice volume = 892.707 Å³
Starting moments: Σ|m| = 56 μB on 56 of 56 sites
SCF iter   1: F=-150855.005028 eV  dr2=3.26e2  M=2.917 μB ∫|m|=10.160 μB
SCF iter   2: F=-151051.550507 eV  dr2=7.03e1  M=0.000 μB ∫|m|=6.693 μB
SCF iter  12: F=-151090.396265 eV  dr2=3.33e-4  M=0.000 μB ∫|m|=0.141 μB
SCF iter  22: F=-151090.396743 eV  dr2=2.45e-10  M=0.000 μB ∫|m|=0.000 μB
SCF converged after 22 iterations
Magnetization: 0.0000 μB (272.0000 up, 272.0000 down)
Absolute magnetization: 0.0001 μB (∫|ρ↑−ρ↓|, with the PAW one-centre terms)
E sigma→0 (E₀):  -151090.396743 eV

Our DFT code, spin-polarised r²SCAN, polymorph S9, seeded moments: opposed 1 (some lines and columns)
Crystal: 56 atoms, lattice volume = 892.707 Å³
Starting moments: Σ|m| = 56 μB on 56 of 56 sites
SCF iter   1: F=-150858.838133 eV  dr2=3.22e2  M=0.604 μB ∫|m|=10.470 μB
SCF iter   2: F=-151068.892492 eV  dr2=4.08e1  M=0.000 μB ∫|m|=6.696 μB
SCF iter  12: F=-151090.396301 eV  dr2=1.29e-4  M=0.000 μB ∫|m|=0.126 μB
SCF iter  22: F=-151090.396743 eV  dr2=4.39e-10  M=0.000 μB ∫|m|=0.000 μB
SCF converged after 22 iterations
Magnetization: 0.0000 μB (272.0000 up, 272.0000 down)
Absolute magnetization: 0.0001 μB (∫|ρ↑−ρ↓|, with the PAW one-centre terms)
E sigma→0 (E₀):  -151090.396743 eV

Our DFT code, spin-polarised r²SCAN, polymorph S9, seeded moments: opposed 2 (some lines and columns)
Crystal: 56 atoms, lattice volume = 892.707 Å³
Starting moments: Σ|m| = 56 μB on 56 of 56 sites
SCF iter   1: F=-150857.898964 eV  dr2=3.23e2  M=-0.565 μB ∫|m|=10.385 μB
SCF iter   2: F=-151069.108707 eV  dr2=4.06e1  M=0.000 μB ∫|m|=6.761 μB
SCF iter  12: F=-151090.395949 eV  dr2=1.93e-4  M=0.000 μB ∫|m|=0.169 μB
SCF iter  22: F=-151090.396743 eV  dr2=4.99e-10  M=0.000 μB ∫|m|=0.000 μB
SCF converged after 22 iterations
Magnetization: 0.0000 μB (272.0000 up, 272.0000 down)
Absolute magnetization: 0.0001 μB (∫|ρ↑−ρ↓|, with the PAW one-centre terms)
E sigma→0 (E₀):  -151090.396743 eV
